# A pull to the peak of the stress for F3-1: Sr5Ti9Hg3PbO27

Its self-consistent runs, the preliminary ones and those for corrections included. Energies and band edges depend on the cutoff and k-points, and different programs and functionals share no zero. A gap that is reported also takes in k-points off these meshes
| Program | Functional | Cutoff (eV) | Cell | Å³/atom | k-points | Energy (eV) | Band edges on its mesh (eV) | Pressure (GPa) | Largest force (eV/Å) |
| --- | --- | --- | --- | --- | --- | --- | --- | --- | --- |
| Our DFT code | r2scan+rvv10 | 500 | Sr5Pb1Hg3Ti9O27 | 11.748 | 13 | −109097.49770 | 10.3737 12.5984 | −0.001 | 0.0067 |
| Our DFT code | r2scan+rvv10 | 500 | Sr5Pb1Hg3Ti9O27 | 11.748 | 42 | −109097.49777 | 10.3674 12.5802 | −0.001 | 0.0070 |
| Our DFT code | r2scan+rvv10 | 500 | Sr5Pb1Hg3Ti9O27 | 11.800 | 16 | −109097.46117 | 10.2738 12.5658 | −0.437 | 0.0017 |
| Our DFT code | r2scan+rvv10 | 500 | Sr5Pb1Hg3Ti9O27 | 11.918 | 16 | −109097.43078 | 10.1052 12.3934 | −1.869 | 0.0016 |
| Our DFT code | r2scan+rvv10 | 500 | Sr5Pb1Hg3Ti9O27 | 11.918 | 16 | −109097.41980 | 10.0949 12.3503 | −2.056 | 0.0017 |
| Our DFT code | r2scan+rvv10 | 500 | Sr5Pb1Hg3Ti9O27 | 11.799 | 16 | −109097.43207 | 10.2644 12.5844 | −0.283 | 0.0006 |
| Our DFT code | r2scan+rvv10 | 500 | Sr5Pb1Hg3Ti9O27 | 11.799 | 16 | −109097.43530 | 10.2630 12.5414 | −0.417 | 0.0010 |
| Our DFT code | r2scan+rvv10 | 500 | Sr5Pb1Hg3Ti9O27 | 11.799 | 16 | −109097.43688 | 10.2621 12.5782 | −0.362 | 0.0013 |
| Our DFT code | r2scan+rvv10 | 500 | Sr5Pb1Hg3Ti9O27 | 11.821 | 16 | −109097.46259 | 10.2416 12.5326 | −0.712 | 0.0020 |
| Our DFT code | r2scan+rvv10 | 500 | Sr5Pb1Hg3Ti9O27 | 12.036 | 16 | −109096.98988 | 9.9461 12.2817 | −2.213 | 0.0014 |
| Our DFT code | r2scan+rvv10 | 500 | Sr5Pb1Hg3Ti9O27 | 12.053 | 16 | −109096.99255 | 9.9184 12.2538 | −2.368 | 0.0014 |
| Our DFT code | r2scan+rvv10 | 500 | Sr5Pb1Hg3Ti9O27 | 12.055 | 16 | −109096.99268 | 9.9129 12.2482 | −2.389 | 0.0016 |
| Our DFT code | r2scan+rvv10 | 500 | Sr5Pb1Hg3Ti9O27 | 12.356 | 16 | −109095.76859 | 9.4912 11.8259 | −3.357 | 0.0050 |
| Our DFT code | r2scan+rvv10 | 500 | Sr5Pb1Hg3Ti9O27 | 12.399 | 16 | −109095.79018 | 9.4055 11.7277 | −3.622 | 0.0125 |
| Our DFT code | r2scan+rvv10 | 500 | Sr5Pb1Hg3Ti9O27 | 12.426 | 16 | −109095.84045 | 9.3507 11.5309 | −3.511 | 0.0091 |
| Our DFT code | r2scan+rvv10 | 500 | Sr5Pb1Hg3Ti9O27 | 12.504 | 16 | −109095.92599 | 9.2982 11.4119 | −2.833 | 0.0040 |
| Our DFT code | r2scan+rvv10 | 500 | Sr5Pb1Hg3Ti9O27 | 12.512 | 16 | −109095.95003 | 9.3043 11.3966 | −3.033 | 0.0050 |
| Our DFT code | r2scan+rvv10 | 500 | Sr5Pb1Hg3Ti9O27 | 12.499 | 16 | −109095.95885 | 9.3367 11.4214 | −2.824 | 0.0078 |
| Our DFT code | r2scan+rvv10 | 500 | Sr5Pb1Hg3Ti9O27 | 12.894 | 16 | −109095.00691 | 8.9470 11.0556 | −1.648 | 0.0076 |
| Our DFT code | r2scan+rvv10 | 500 | Sr5Pb1Hg3Ti9O27 | 12.992 | 16 | −109095.08505 | 8.8693 10.9508 | −1.758 | 0.0083 |
| Our DFT code | r2scan+rvv10 | 500 | Sr5Pb1Hg3Ti9O27 | 13.117 | 16 | −109095.13674 | 8.7526 10.8233 | −2.041 | 0.0086 |
| Our DFT code | r2scan+rvv10 | 500 | Sr5Pb1Hg3Ti9O27 | 13.130 | 16 | −109095.14149 | 8.7429 10.8127 | −2.007 | 0.0095 |
| Our DFT code | r2scan+rvv10 | 500 | Sr5Pb1Hg3Ti9O27 | 12.283 | 16 | −109096.48629 | 9.5492 11.7182 | −3.027 | 0.0057 |
| Our DFT code | r2scan+rvv10 | 500 | Sr5Pb1Hg3Ti9O27 | 12.259 | 16 | −109096.49003 | 9.5811 11.7498 | −2.750 | 0.0019 |
| Our DFT code | r2scan+rvv10 | 500 | Sr5Pb1Hg3Ti9O27 | 12.702 | 16 | −109095.46116 | 9.1371 11.2012 | −2.302 | 0.0038 |
| Our DFT code | r2scan+rvv10 | 500 | Sr5Pb1Hg3Ti9O27 | 12.751 | 16 | −109095.48795 | 9.0984 11.1532 | −2.245 | 0.0084 |
| Our DFT code | r2scan+rvv10 | 500 | Sr5Pb1Hg3Ti9O27 | 12.811 | 16 | −109095.50367 | 9.0418 11.0879 | −2.338 | 0.0037 |
| Our DFT code | r2scan+rvv10 | 500 | Sr5Pb1Hg3Ti9O27 | 12.658 | 16 | −109095.71758 | 9.1872 11.2341 | −2.650 | 0.0091 |
| Our DFT code | r2scan+rvv10 | 500 | Sr5Pb1Hg3Ti9O27 | 12.653 | 16 | −109095.71793 | 9.1933 11.2425 | −2.572 | 0.0117 |
